# More states and competing phases in DFT: LiScAlPbBr9

DFT here is VASP in r²SCAN+rVV10.

Pb, as DFT relaxed it:
Fm-3m; a 4.964, b 4.964, c 4.964, α 90.0, β 90.0, γ 90.0
Pb 4a 0.000 0.000 0.000
Pb has 12 neighbours at 3.51 Å.

The relaxation of Pb on the coarser k-mesh, printed by the script:
step  energy/eV  volume/Å³  force/(eV/Å)  pressure/GPa  cycles
   1  -55.58786     31.203             0        -0.808       9
   2   -55.5891     30.583             0         0.139      11

VASP's OSZICAR for Pb, on the final 12×12×12 k-mesh:
       N       E                     dE             d eps       ncg     rms          rms(c)
DAV:   1    -0.555651412972E+02   -0.55565E+02   -0.18930E-01  5248   0.622E+00    0.317E-01
DAV:   2    -0.555609638347E+02    0.41775E-02   -0.89609E-03  5456   0.135E+00    0.115E-01
DAV:   3    -0.555607632346E+02    0.20060E-03   -0.17773E-03  5664   0.576E-01    0.385E-02
DAV:   4    -0.555608408880E+02   -0.77653E-04   -0.15455E-04  5552   0.706E-02    0.472E-03
DAV:   5    -0.555608431652E+02   -0.22772E-05   -0.22818E-06  5616   0.123E-02    0.312E-03
DAV:   6    -0.555608467052E+02   -0.35400E-05   -0.87119E-07  5600   0.374E-03    0.788E-04
DAV:   7    -0.555608472469E+02   -0.54172E-06   -0.31835E-08  4720   0.218E-03    0.156E-04
DAV:   8    -0.555608471112E+02    0.13569E-06   -0.86593E-09  2912   0.586E-04
   1 F= -.55560847E+02 E0= -.55557669E+02  d E =-.635685E-02

Al2PbBr8, as DFT relaxed it:
Pc; a 7.374, b 7.240, c 14.117, α 90.0, β 91.0, γ 90.0
Al 2a 0.824 0.050 0.421
Al 2a 0.329 0.448 0.222
Pb 2a 0.881 0.199 0.165
Br 2a 0.345 0.601 0.360
Br 2a 0.279 0.133 0.245
Br 2a 0.595 0.007 0.528
Br 2a 0.091 0.033 0.998
Br 2a 0.836 0.353 0.370
Br 2a 0.581 0.490 0.126
Br 2a 0.088 0.553 0.126
Br 2a 0.785 0.134 0.789
Al has 4 Br at 2.25–2.34 Å; Pb has 7 Br at 3.04–3.20 Å.

The relaxation of Al2PbBr8 on the coarser k-mesh, printed by the script:
step   energy/eV  volume/Å³  force/(eV/Å)  pressure/GPa  cycles
   1  -373.48892     813.65        0.1611        -0.702      10
   2  -373.54037    797.467        0.1556         -0.59       9
   3  -373.59542    777.523        0.1106        -0.402       9
   4  -373.62664    745.305        0.0205         0.096       9
   5  -373.63027    753.489         0.013         0.026       9

VASP's OSZICAR for Al2PbBr8, on the final 3×3×2 k-mesh:
       N       E                     dE             d eps       ncg     rms          rms(c)
DAV:   1    -0.373693915514E+03   -0.37369E+03   -0.33554E+00  1740   0.919E+00    0.266E+00
DAV:   2    -0.373659507460E+03    0.34408E-01   -0.23882E-01  2385   0.211E+00    0.206E+00
DAV:   3    -0.373664062014E+03   -0.45546E-02   -0.18908E-01  2340   0.147E+00    0.545E-01
DAV:   4    -0.373654545770E+03    0.95162E-02   -0.44526E-02  2295   0.657E-01    0.471E-01
DAV:   5    -0.373655246453E+03   -0.70068E-03   -0.38137E-03  2010   0.205E-01    0.252E-01
DAV:   6    -0.373655020099E+03    0.22635E-03   -0.41350E-04  2265   0.107E-01    0.125E-01
DAV:   7    -0.373655088980E+03   -0.68881E-04   -0.72657E-05  2145   0.253E-02    0.281E-02
DAV:   8    -0.373655091909E+03   -0.29290E-05   -0.37918E-06  1215   0.865E-03
   1 F= -.37365509E+03 E0= -.37365509E+03  d E =-.145460E-24
